# A shear to the peak of the stress for S1: K3CrB2O6

Its self-consistent runs, the preliminary ones and those for corrections included. Energies and band edges depend on the cutoff and k-points, and different programs and functionals share no zero. A gap that is reported also takes in k-points off these meshes
| Program | Functional | Cutoff (eV) | Cell | Å³/atom | k-points | Energy (eV) | Band edges on its mesh (eV) | Pressure (GPa) | Largest force (eV/Å) |
| --- | --- | --- | --- | --- | --- | --- | --- | --- | --- |
| Our DFT code | r2scan+rvv10 (spin) | 500 | K6Cr2B4O12 | 13.269 | 17 | −23484.98559 | 6.1361 9.4174 | 0.116 | 0.0770 |
| Our DFT code | r2scan+rvv10 (spin) | 500 | K6Cr2B4O12 | 13.293 | 17 | −23484.98671 | 6.1254 9.4017 | −0.004 | 0.0116 |
| Our DFT code | r2scan+rvv10 (spin) | 500 | K6Cr2B4O12 | 13.293 | 48 | −23484.98673 | 6.1282 9.4018 | −0.004 | 0.0116 |
| Our DFT code | r2scan+rvv10 (spin) | 500 | K6Cr2B4O12 | 13.293 | 31 | −23484.98144 | 6.1266 9.4015 | −0.003 | 0.0011 |
| Our DFT code | r2scan+rvv10 (spin) | 500 | K6Cr2B4O12 | 13.426 | 31 | −23484.97293 | 6.0314 9.2917 | −0.588 | 0.0010 |
| Our DFT code | r2scan+rvv10 (spin) | 500 | K6Cr2B4O12 | 13.426 | 31 | −23484.97242 | 6.0266 9.2886 | −0.539 | 0.0014 |
| Our DFT code | r2scan+rvv10 (spin) | 500 | K6Cr2B4O12 | 13.426 | 31 | −23484.97018 | 5.9986 9.2663 | −0.637 | 0.0014 |
| Our DFT code | r2scan+rvv10 (spin) | 500 | K6Cr2B4O12 | 13.293 | 31 | −23484.97922 | 6.1332 9.4184 | 0.058 | 0.0020 |
| Our DFT code | r2scan+rvv10 (spin) | 500 | K6Cr2B4O12 | 13.293 | 31 | −23484.97683 | 6.1277 9.3986 | 0.002 | 0.0008 |
| Our DFT code | r2scan+rvv10 (spin) | 500 | K6Cr2B4O12 | 13.293 | 31 | −23484.98157 | 6.1282 9.4029 | 0.001 | 0.0008 |
| Our DFT code | r2scan+rvv10 (spin) | 500 | K6Cr2B4O12 | 13.291 | 31 | −23484.90466 | 6.1498 9.3970 | 0.050 | 0.0016 |
| Our DFT code | r2scan+rvv10 (spin) | 500 | K6Cr2B4O12 | 13.304 | 31 | −23484.90486 | 6.1403 9.3882 | −0.002 | 0.0008 |
| Our DFT code | r2scan+rvv10 (spin) | 500 | K6Cr2B4O12 | 13.320 | 31 | −23484.67295 | 6.1388 9.3368 | 0.056 | 0.0022 |
| Our DFT code | r2scan+rvv10 (spin) | 500 | K6Cr2B4O12 | 13.336 | 31 | −23484.67902 | 6.1374 9.3363 | 0.015 | 0.0016 |
| Our DFT code | r2scan+rvv10 (spin) | 500 | K6Cr2B4O12 | 13.340 | 31 | −23484.67928 | 6.1342 9.3342 | −0.002 | 0.0005 |
| Our DFT code | r2scan+rvv10 (spin) | 500 | K6Cr2B4O12 | 13.375 | 31 | −23484.52643 | 6.0747 9.3149 | 1.356 | 0.0006 |
| Our DFT code | r2scan+rvv10 (spin) | 500 | K6Cr2B4O12 | 13.606 | 31 | −23484.63797 | 5.8429 9.0902 | 0.116 | 0.0007 |
| Our DFT code | r2scan+rvv10 (spin) | 500 | K6Cr2B4O12 | 13.678 | 31 | −23484.65978 | 5.8464 9.0724 | 0.102 | 0.0016 |
| Our DFT code | r2scan+rvv10 (spin) | 500 | K6Cr2B4O12 | 13.690 | 31 | −23484.65949 | 5.8248 9.0528 | −0.003 | 0.0014 |
| Our DFT code | r2scan+rvv10 (spin) | 500 | K6Cr2B4O12 | 13.322 | 31 | −23484.80712 | 6.1424 9.3693 | −0.011 | 0.0019 |
| Our DFT code | r2scan+rvv10 (spin) | 500 | K6Cr2B4O12 | 13.319 | 31 | −23484.80678 | 6.1416 9.3691 | −0.004 | 0.0016 |
| Our DFT code | r2scan+rvv10 (spin) | 500 | K6Cr2B4O12 | 13.358 | 31 | −23484.61271 | 6.0854 9.3493 | 1.253 | 0.0011 |
| Our DFT code | r2scan+rvv10 (spin) | 500 | K6Cr2B4O12 | 13.626 | 31 | −23484.71786 | 5.8446 9.1017 | 0.062 | 0.0019 |
| Our DFT code | r2scan+rvv10 (spin) | 500 | K6Cr2B4O12 | 13.687 | 31 | −23484.73092 | 5.8487 9.0937 | 0.055 | 0.0010 |
| Our DFT code | r2scan+rvv10 (spin) | 500 | K6Cr2B4O12 | 13.691 | 31 | −23484.73080 | 5.8337 9.0788 | −0.015 | 0.0021 |
| Our DFT code | r2scan+rvv10 (spin) | 500 | K6Cr2B4O12 | 13.688 | 31 | −23484.73087 | 5.8370 9.0824 | 0.003 | 0.0015 |
| Our DFT code | r2scan+rvv10 (spin) | 500 | K6Cr2B4O12 | 13.330 | 31 | −23484.74619 | 6.1394 9.3525 | −0.007 | 0.0009 |
| Our DFT code | r2scan+rvv10 (spin) | 500 | K6Cr2B4O12 | 13.351 | 31 | −23484.60766 | 6.1230 9.3171 | 0.049 | 0.0020 |
| Our DFT code | r2scan+rvv10 (spin) | 500 | K6Cr2B4O12 | 13.364 | 31 | −23484.65392 | 6.0867 9.3569 | 1.119 | 0.0012 |
| Our DFT code | r2scan+rvv10 (spin) | 500 | K6Cr2B4O12 | 13.712 | 31 | −23484.73520 | 5.8821 9.1171 | 0.090 | 0.0011 |
| Our DFT code | r2scan+rvv10 (spin) | 500 | K6Cr2B4O12 | 13.788 | 31 | −23484.72477 | 5.6932 8.9245 | −0.756 | 0.0002 |
| Our DFT code | r2scan+rvv10 (spin) | 500 | K6Cr2B4O12 | 13.684 | 31 | −23484.75570 | 5.8474 9.0977 | 0.025 | 0.0026 |
| Our DFT code | r2scan+rvv10 (spin) | 500 | K6Cr2B4O12 | 13.689 | 31 | −23484.75594 | 5.8412 9.0908 | −0.010 | 0.0016 |
| Our DFT code | r2scan+rvv10 (spin) | 500 | K6Cr2B4O12 | 13.687 | 31 | −23484.75594 | 5.8428 9.0928 | −0.000 | 0.0016 |
